# A search under pressure: K4CrIr2O8

DFT here is VASP in r²SCAN+rVV10.

S25 at 1 GPa, as DFT relaxed it:
C2/m; a 12.131, b 3.133, c 11.435, α 90.0, β 111.4, γ 90.0
K 4i 0.363 0.500 0.955
K 4i 0.292 0.000 0.659
Cr 2c 0.000 0.000 0.500
Ir 4i 0.932 0.500 0.254
O 4i 0.963 0.000 0.654
O 4i 0.002 0.500 0.133
O 4i 0.174 0.000 0.820
O 4i 0.892 0.500 0.417
K has 6 or 7 O at 2.60–2.76 Å; Cr has 6 O at 1.97–2.04 Å; Ir has 6 O at 1.87–2.09 Å.

VASP's OSZICAR for S25 at 1 GPa, and the stress from its OUTCAR, to which the script adds a correction for the finite basis (the Pulay stress):
       N       E                     dE             d eps       ncg     rms          rms(c)
DAV:   1    -0.223934874823E+03   -0.22393E+03   -0.12865E-05 37370   0.205E-02    0.397E-03
DAV:   2    -0.223934874790E+03    0.32785E-07   -0.71915E-07 31440   0.895E-03    0.333E-03
DAV:   3    -0.223934874665E+03    0.12522E-06   -0.30965E-07 32720   0.833E-03    0.171E-03
DAV:   4    -0.223934874695E+03   -0.30541E-07   -0.18841E-07 29940   0.489E-03    0.153E-03
DAV:   5    -0.223934874717E+03   -0.21195E-07   -0.10097E-07 28120   0.450E-03
   1 F= -.22393487E+03 E0= -.22392777E+03  d E =-.142009E-01  mag=     6.0000
  in kB       4.92374     5.38076     4.91442     0.00000    -0.00000     0.05987
  external pressure =        5.07 kB  Pullay stress =        0.00 kB

S176 at 1 GPa, as DFT relaxed it:
P1; a 3.131, b 13.356, c 14.811, α 99.8, β 96.1, γ 90.1
K 0.973 0.391 0.940
K 0.035 0.606 0.063
K 0.549 0.246 0.090
K 0.458 0.751 0.910
K 0.295 0.062 0.604
K 0.367 0.272 0.729
K 0.882 0.913 0.750
K 0.793 0.420 0.579
K 0.641 0.726 0.273
K 0.698 0.941 0.394
K 0.223 0.582 0.426
K 0.125 0.085 0.244
Cr 0.503 0.998 0.000
Cr 0.170 0.334 0.334
Cr 0.310 0.802 0.539
Ir 0.397 0.535 0.787
Ir 0.613 0.460 0.216
Ir 0.838 0.670 0.663
Ir 0.727 0.207 0.452
Ir 0.944 0.125 0.882
Ir 0.062 0.871 0.118
O 0.107 0.360 0.207
O 0.901 0.634 0.794
O 0.461 0.543 0.915
O 0.548 0.453 0.088
O 0.456 0.221 0.905
O 0.550 0.776 0.096
O 0.994 0.899 0.982
O 0.013 0.097 0.017
O 0.439 0.025 0.872
O 0.233 0.307 0.461
O 0.789 0.214 0.580
O 0.879 0.120 0.754
O 0.772 0.893 0.567
O 0.885 0.440 0.765
O 0.332 0.567 0.652
O 0.342 0.768 0.673
O 0.786 0.702 0.537
O 0.567 0.971 0.127
O 0.126 0.878 0.246
O 0.210 0.787 0.422
O 0.124 0.556 0.238
O 0.215 0.112 0.430
O 0.661 0.234 0.316
O 0.681 0.433 0.352
K has 6 or 7 O at 2.59–2.80 Å; Cr has 3 or 6 O at 1.71–2.04 Å, not counting any longer bonds; Ir has 6 O at 1.87–2.10 Å.

VASP's OSZICAR for S176 at 1 GPa, and the stress from its OUTCAR, to which the script adds a correction for the finite basis (the Pulay stress):
       N       E                     dE             d eps       ncg     rms          rms(c)
DAV:   1     0.101025733130E+05    0.10103E+05   -0.18759E+05 56430   0.193E+03
DAV:   2     0.131972710084E+04   -0.87828E+04   -0.84652E+04 80580   0.101E+03
DAV:   3    -0.606723963555E+03   -0.19265E+04   -0.17917E+04101360   0.498E+02
DAV:   4    -0.907877048907E+03   -0.30115E+03   -0.28172E+03104000   0.229E+02
DAV:   5    -0.953820794785E+03   -0.45944E+02   -0.42633E+02104000   0.955E+01
DAV:   6    -0.964615579255E+03   -0.10795E+02   -0.10121E+02104000   0.404E+01    0.180E+02
DAV:   7    -0.726005161942E+03    0.23861E+03   -0.97069E+01 90400   0.401E+01    0.145E+02
DAV:   8    -0.688284279953E+03    0.37721E+02   -0.92279E+01 98430   0.383E+01    0.119E+02
DAV:   9    -0.669743468585E+03    0.18541E+02   -0.46020E+01 96080   0.256E+01    0.110E+02
DAV:  10    -0.668488781465E+03    0.12547E+01   -0.29473E+01 96530   0.268E+01    0.102E+02
DAV:  11    -0.671558015468E+03   -0.30692E+01   -0.77964E+00 99820   0.119E+01    0.969E+01
DAV:  12    -0.670910913872E+03    0.64710E+00   -0.10270E+01 93330   0.248E+01    0.645E+01
DAV:  13    -0.672571687384E+03   -0.16608E+01   -0.23360E+01 98970   0.209E+01    0.510E+01
DAV:  14    -0.672027974499E+03    0.54371E+00   -0.85239E+00 93250   0.134E+01    0.342E+01
DAV:  15    -0.672130001446E+03   -0.10203E+00   -0.10444E+00 99360   0.481E+00    0.283E+01
DAV:  16    -0.671454220436E+03    0.67578E+00   -0.10029E+00 96960   0.960E+00    0.169E+01
DAV:  17    -0.671296790213E+03    0.15743E+00   -0.11650E+00 95820   0.609E+00    0.117E+01
DAV:  18    -0.671251923605E+03    0.44867E-01   -0.36766E-01 98920   0.311E+00    0.107E+01
DAV:  19    -0.671173242271E+03    0.78681E-01   -0.23081E-01 95270   0.313E+00    0.958E+00
DAV:  20    -0.671152146522E+03    0.21096E-01   -0.20032E-01 99140   0.236E+00    0.849E+00
DAV:  21    -0.671255947885E+03   -0.10380E+00   -0.92919E-02 97200   0.130E+00    0.767E+00
DAV:  22    -0.671404327255E+03   -0.14838E+00   -0.39317E-01 91240   0.414E+00    0.466E+00
DAV:  23    -0.671424076037E+03   -0.19749E-01   -0.11310E-01 98930   0.151E+00    0.411E+00
DAV:  24    -0.671410303843E+03    0.13772E-01   -0.41370E-02 94250   0.128E+00    0.347E+00
DAV:  25    -0.671409275820E+03    0.10280E-02   -0.18773E-02 99890   0.656E-01    0.292E+00
DAV:  26    -0.671416892444E+03   -0.76166E-02   -0.10949E-02 92940   0.568E-01    0.248E+00
DAV:  27    -0.671428728131E+03   -0.11836E-01   -0.20759E-02 95030   0.884E-01    0.188E+00
DAV:  28    -0.671427509945E+03    0.12182E-02   -0.32796E-03 98290   0.293E-01    0.163E+00
DAV:  29    -0.671428731160E+03   -0.12212E-02   -0.32658E-03 95730   0.441E-01    0.124E+00
DAV:  30    -0.671430838674E+03   -0.21075E-02   -0.36636E-03 93680   0.290E-01    0.854E-01
DAV:  31    -0.671431866979E+03   -0.10283E-02   -0.19039E-03 94650   0.267E-01    0.564E-01
DAV:  32    -0.671431819888E+03    0.47091E-04   -0.10656E-03 96690   0.252E-01    0.430E-01
DAV:  33    -0.671432083537E+03   -0.26365E-03   -0.67787E-04 93230   0.118E-01    0.334E-01
DAV:  34    -0.671432017171E+03    0.66366E-04   -0.55327E-04 90030   0.150E-01    0.281E-01
DAV:  35    -0.671432024834E+03   -0.76633E-05   -0.18034E-04 74100   0.828E-02    0.228E-01
DAV:  36    -0.671432108571E+03   -0.83736E-04   -0.25258E-04 90200   0.781E-02    0.149E-01
DAV:  37    -0.671432110148E+03   -0.15773E-05   -0.45568E-05 49490   0.590E-02
   1 F= -.67143211E+03 E0= -.67141006E+03  d E =-.440936E-01  mag=    15.1176
  in kB       5.15213     5.41988     4.82949     0.01713    -0.04934    -0.03560
  external pressure =        5.13 kB  Pullay stress =        0.00 kB

S1 at 1 GPa, as DFT relaxed it:
C2/m; a 10.719, b 9.146, c 10.425, α 90.0, β 93.1, γ 90.0
K 8j 0.409 0.214 0.853
K 4i 0.075 0.000 0.697
K 4i 0.656 0.000 0.721
Cr 4i 0.805 0.000 0.004
Ir 8j 0.361 0.237 0.502
O 8j 0.493 0.220 0.379
O 8j 0.255 0.241 0.647
O 4i 0.651 0.000 0.983
O 4i 0.866 0.000 0.862
O 8j 0.149 0.147 0.916
K has 6 or 7 O at 2.62–3.00 Å; Cr has 4 O at 1.64–1.66 Å; Ir has 4 O at 1.94–1.97 Å; Ir–Ir contacts of 2.39 Å.

VASP's OSZICAR for S1 at 1 GPa, and the stress from its OUTCAR, to which the script adds a correction for the finite basis (the Pulay stress):
       N       E                     dE             d eps       ncg     rms          rms(c)
DAV:   1     0.659042962093E+04    0.65904E+04   -0.12405E+05 17696   0.185E+03
DAV:   2     0.922567966848E+03   -0.56679E+04   -0.54694E+04 26460   0.959E+02
DAV:   3    -0.408565085447E+03   -0.13311E+04   -0.12511E+04 32272   0.497E+02
DAV:   4    -0.605688155217E+03   -0.19712E+03   -0.18620E+03 33024   0.214E+02
DAV:   5    -0.630800874489E+03   -0.25113E+02   -0.23286E+02 33024   0.831E+01
DAV:   6    -0.636002609765E+03   -0.52017E+01   -0.48440E+01 33008   0.299E+01    0.157E+02
DAV:   7    -0.448136178739E+03    0.18787E+03   -0.15415E+02 28320   0.759E+01    0.107E+02
DAV:   8    -0.449056524739E+03   -0.92035E+00   -0.10406E+02 32088   0.487E+01    0.938E+01
DAV:   9    -0.450725106585E+03   -0.16686E+01   -0.13311E+01 31808   0.172E+01    0.821E+01
DAV:  10    -0.449376268991E+03    0.13488E+01   -0.21541E+01 28680   0.303E+01    0.424E+01
DAV:  11    -0.448656472802E+03    0.71980E+00   -0.32278E+00 31712   0.151E+01    0.200E+01
DAV:  12    -0.448651513431E+03    0.49594E-02   -0.93206E-01 30888   0.738E+00    0.111E+01
DAV:  13    -0.448697334739E+03   -0.45821E-01   -0.34344E-01 30536   0.492E+00    0.569E+00
DAV:  14    -0.448634047722E+03    0.63287E-01   -0.82157E-02 30288   0.359E+00    0.520E+00
DAV:  15    -0.448578643444E+03    0.55404E-01   -0.11988E-01 30048   0.294E+00    0.142E+00
DAV:  16    -0.448568024587E+03    0.10619E-01   -0.37457E-02 30624   0.205E+00    0.154E+00
DAV:  17    -0.448554412736E+03    0.13612E-01   -0.11458E-02 30336   0.915E-01    0.370E-01
DAV:  18    -0.448549413903E+03    0.49988E-02   -0.64319E-03 30096   0.485E-01    0.389E-01
DAV:  19    -0.448545255708E+03    0.41582E-02   -0.28029E-03 29296   0.434E-01    0.250E-01
DAV:  20    -0.448543031207E+03    0.22245E-02   -0.45506E-03 28400   0.414E-01    0.296E-01
DAV:  21    -0.448542779108E+03    0.25210E-03   -0.21284E-03 29504   0.249E-01    0.286E-01
DAV:  22    -0.448542843284E+03   -0.64176E-04   -0.22042E-04 26344   0.110E-01    0.783E-02
DAV:  23    -0.448542777039E+03    0.66245E-04   -0.14052E-04 26808   0.131E-01    0.807E-02
DAV:  24    -0.448542786191E+03   -0.91524E-05   -0.61254E-05 20776   0.412E-02    0.470E-02
DAV:  25    -0.448542789724E+03   -0.35324E-05   -0.62400E-06 13272   0.308E-02
   1 F= -.44854279E+03 E0= -.44853313E+03  d E =-.193110E-01  mag=     3.7519
  in kB       6.90683     6.21945     6.12200     0.00000     0.00000     0.37364
  external pressure =        6.42 kB  Pullay stress =        0.00 kB

Ir at 1 GPa, as DFT relaxed it:
Fm-3m; a 3.832, b 3.832, c 3.832, α 90.0, β 90.0, γ 90.0
Ir 4a 0.000 0.000 0.000
Ir has 12 neighbours at 2.71 Å.

VASP's OSZICAR for Ir at 1 GPa, and the stress from its OUTCAR, to which the script adds a correction for the finite basis (the Pulay stress):
       N       E                     dE             d eps       ncg     rms          rms(c)
DAV:   1    -0.526283311059E+02   -0.52628E+02   -0.15819E-01  5920   0.421E+00    0.178E+00
DAV:   2    -0.526227383654E+02    0.55927E-02   -0.56571E-03  7272   0.810E-01    0.248E+00
DAV:   3    -0.526225290642E+02    0.20930E-03   -0.75767E-04  6448   0.202E-01    0.197E+00
DAV:   4    -0.526224644258E+02    0.64638E-04   -0.34155E-04  7000   0.175E-01    0.482E-01
DAV:   5    -0.526224538654E+02    0.10560E-04   -0.18408E-05  6760   0.339E-02    0.106E-01
DAV:   6    -0.526224535186E+02    0.34684E-06   -0.76517E-07  6936   0.588E-03    0.275E-02
DAV:   7    -0.526224538546E+02   -0.33602E-06   -0.57243E-07  6648   0.515E-03    0.525E-03
DAV:   8    -0.526224538227E+02    0.31936E-07   -0.32415E-08  3408   0.116E-03
   1 F= -.52622454E+02 E0= -.52620066E+02  d E =-.477661E-02
  in kB      -1.87428    -1.87428    -1.87428    -0.00000     0.00000    -0.00000
  external pressure =       -1.87 kB  Pullay stress =        0.00 kB

K3Ir2O6 at 1 GPa, as DFT relaxed it:
R-3; a 10.699, b 10.699, c 10.410, α 90.0, β 90.0, γ 120.0
K 18f 0.641 0.704 0.491
Ir 3a 0.000 0.000 0.000
Ir 3b 0.000 0.000 0.500
Ir 6c 0.000 0.000 0.746
O 18f 0.461 0.817 0.540
O 18f 0.157 0.032 0.623
K has 6 O at 2.58–2.82 Å; Ir has 6 O at 2.00–2.01 Å; Ir–Ir contacts of 2.56–2.64 Å.

VASP's OSZICAR for K3Ir2O6 at 1 GPa, and the stress from its OUTCAR, to which the script adds a correction for the finite basis (the Pulay stress):
       N       E                     dE             d eps       ncg     rms          rms(c)
DAV:   1     0.444661859467E+04    0.44466E+04   -0.94835E+04 12252   0.179E+03
DAV:   2     0.412461692313E+03   -0.40342E+04   -0.39117E+04 16116   0.857E+02
DAV:   3    -0.394936515846E+03   -0.80740E+03   -0.76524E+03 19709   0.397E+02
DAV:   4    -0.481966560283E+03   -0.87030E+02   -0.82830E+02 19896   0.136E+02
DAV:   5    -0.488491240289E+03   -0.65247E+01   -0.61295E+01 21000   0.393E+01
DAV:   6    -0.489147326328E+03   -0.65609E+00   -0.59896E+00 20640   0.937E+00    0.135E+02
DAV:   7    -0.357258327148E+03    0.13189E+03   -0.98115E+01 16008   0.294E+01    0.892E+01
DAV:   8    -0.357602047163E+03   -0.34372E+00   -0.53112E+01 19248   0.311E+01    0.746E+01
DAV:   9    -0.358036835888E+03   -0.43479E+00   -0.35143E+00 19224   0.857E+00    0.670E+01
DAV:  10    -0.357487068714E+03    0.54977E+00   -0.13804E+00 17536   0.760E+00    0.414E+01
DAV:  11    -0.357312936992E+03    0.17413E+00   -0.89871E-01 18632   0.530E+00    0.153E+01
DAV:  12    -0.357334768165E+03   -0.21831E-01   -0.27658E-01 19520   0.297E+00    0.373E+00
DAV:  13    -0.357365518998E+03   -0.30751E-01   -0.66998E-02 17480   0.128E+00    0.268E+00
DAV:  14    -0.357381096764E+03   -0.15578E-01   -0.23638E-02 16856   0.763E-01    0.188E+00
DAV:  15    -0.357390839117E+03   -0.97424E-02   -0.14715E-02 17720   0.540E-01    0.127E+00
DAV:  16    -0.357395424501E+03   -0.45854E-02   -0.10359E-02 17328   0.526E-01    0.473E-01
DAV:  17    -0.357396478434E+03   -0.10539E-02   -0.19175E-03 19608   0.216E-01    0.309E-01
DAV:  18    -0.357396589489E+03   -0.11106E-03   -0.36187E-04 16824   0.109E-01    0.221E-01
DAV:  19    -0.357396708403E+03   -0.11891E-03   -0.40078E-04 16040   0.100E-01    0.119E-01
DAV:  20    -0.357396720981E+03   -0.12578E-04   -0.35445E-05 14232   0.373E-02    0.578E-02
DAV:  21    -0.357396723962E+03   -0.29808E-05   -0.97020E-06  9232   0.211E-02
   1 F= -.35739672E+03 E0= -.35738320E+03  d E =-.270538E-01  mag=     3.8865
  in kB       7.13487     7.13487     9.09108     0.00088    -0.00000     0.00000
  external pressure =        7.79 kB  Pullay stress =        0.00 kB

K2CrO4 at 1 GPa, as DFT relaxed it:
Pnma; a 7.529, b 5.716, c 10.135, α 90.0, β 90.0, γ 90.0
K 4c 0.162 0.750 0.909
K 4c 0.519 0.250 0.805
Cr 4c 0.732 0.750 0.923
O 8d 0.312 0.517 0.649
O 4c 0.704 0.250 0.578
O 4c 0.514 0.750 0.913
K has 9 O at 2.65–3.16 Å; Cr has 4 O at 1.64 Å.

VASP's OSZICAR for K2CrO4 at 1 GPa, and the stress from its OUTCAR, to which the script adds a correction for the finite basis (the Pulay stress):
       N       E                     dE             d eps       ncg     rms          rms(c)
DAV:   1    -0.286003353928E+03   -0.28600E+03   -0.60513E+00  6080   0.329E+01    0.993E+00
DAV:   2    -0.288529883387E+03   -0.25265E+01   -0.70985E+00  6408   0.613E+01    0.186E+01
DAV:   3    -0.284593135100E+03    0.39367E+01   -0.28264E+00  6160   0.445E+01    0.150E+00
DAV:   4    -0.284627299325E+03   -0.34164E-01   -0.48561E-01  6768   0.455E+00    0.108E+00
DAV:   5    -0.284623289158E+03    0.40102E-02   -0.27554E-02  6136   0.251E+00    0.420E-01
DAV:   6    -0.284622443846E+03    0.84531E-03   -0.46278E-03  7000   0.837E-01    0.183E-01
DAV:   7    -0.284622477199E+03   -0.33353E-04   -0.46092E-04  6432   0.223E-01    0.159E-01
DAV:   8    -0.284622529571E+03   -0.52373E-04   -0.28156E-04  6056   0.204E-01    0.688E-02
DAV:   9    -0.284622506552E+03    0.23020E-04   -0.23246E-05  3336   0.545E-02    0.576E-02
DAV:  10    -0.284622491672E+03    0.14880E-04   -0.48564E-05  3856   0.561E-02    0.403E-02
DAV:  11    -0.284622493539E+03   -0.18669E-05   -0.58556E-06  2688   0.382E-02
   1 F= -.28462249E+03 E0= -.28462249E+03  d E =-.947918E-15
  in kB       4.65788     4.30603     4.71792     0.00000     0.00000     0.00000
  external pressure =        4.56 kB  Pullay stress =        0.00 kB
